# A search for the first decomposition for S41: SiMo3H22

Its self-consistent runs, the preliminary ones and those for corrections included. Energies and band edges depend on the cutoff and k-points, and different programs and functionals share no zero
| Program | Functional | Cutoff (eV) | Cell | Å³/atom | k-points | Energy (eV) | Pressure (GPa) | Largest force (eV/Å) |
| --- | --- | --- | --- | --- | --- | --- | --- | --- |
| VASP | r2scan+rvv10 (spin) | 500 | H2 | 11.780 | 30 | −6.81535 |  | 0.0908 |
| VASP | r2scan+rvv10 | 600 | H2 | 12.342 | 18 | −6.82594 | −0.005 | 0.0026 |
| VASP | r2scan+rvv10 | 600 | H2 | 92.853 | 18 | −6.81724 | 0.263 | 0.1970 |
| VASP | r2scan+rvv10 | 600 | H2 | 9.905 | 6 | −6.82726 | 0.073 | 0.0277 |
| VASP | r2scan+rvv10 | 600 | H2 | 63.445 | 22 | −6.81760 | 0.247 | 0.1431 |
| VASP | r2scan+rvv10 | 600 | H2 | 10.026 | 6 | −6.82759 | 0.034 | 0.0173 |
| VASP | r2scan+rvv10 (spin) | 500 | Si2Mo6 | 14.648 | 8 | −179.71319 |  | 0.0000 |
| VASP | r2scan+rvv10 | 600 | Si2Mo6 | 14.446 | 10 | −180.02878 | 0.176 | 0.0000 |
| VASP | r2scan+rvv10 (spin) | 500 | Si2Mo6 | 14.446 | 19 | −179.90151 |  | 0.0000 |
| VASP | r2scan+rvv10 | 500 | Si2Mo6 | 14.446 | 19 | −179.90151 |  | 0.0000 |
| VASP | r2scan+rvv10 | 600 | Si2Mo6 | 14.446 | 28 | −179.94642 | 0.979 | 0.0000 |
| VASP | r2scan+rvv10 (spin) | 500 | H4 | 16.113 | 15 | −13.61795 |  | 0.0800 |
| VASP | r2scan+rvv10 | 600 | H4 | 82.450 | 12 | −13.63370 | 0.179 | 0.0944 |
| VASP | r2scan+rvv10 (spin) | 500 | H4 | 13.946 | 24 | −13.63070 |  | 0.0919 |
| VASP | r2scan+rvv10 | 600 | H4 | 11.521 | 16 | −13.65657 | 0.006 | 0.0059 |
| VASP | r2scan+rvv10 | 600 | H4 | 12.580 | 18 | −13.65719 | 0.002 | 0.0018 |
| VASP | r2scan+rvv10 | 600 | H4 | 12.580 | 80 | −13.65719 | −0.217 | 0.0017 |
| VASP | r2scan+rvv10 | 600 | Si1H4 | 390.000 | 1 | −22.16241 | −0.004 | 0.0018 |
| VASP | r2scan+rvv10 (spin) | 500 | Mo4H5 | 8.182 | 14 | −123.78223 |  | 0.0367 |
| VASP | r2scan+rvv10 | 600 | Mo4H5 | 8.125 | 19 | −123.80672 | 0.218 | 0.0289 |
| VASP | r2scan+rvv10 (spin) | 500 | Mo4H5 | 8.125 | 54 | −123.77339 |  | 0.0390 |
| VASP | r2scan+rvv10 | 500 | Mo4H5 | 8.125 | 54 | −123.77339 |  | 0.0380 |
| VASP | r2scan+rvv10 | 600 | Mo4H5 | 8.125 | 77 | −123.80838 | 0.204 | 0.0678 |
